# Local structure and the atoms' vibrations: Cs3ReS3F, polymorph S8

The nominal charges in Cs3ReS3F are Cs +1, Re +4, S -2 and F -1.

Local structure and the atoms' vibrations of polymorph S8: near contacts, from the learned potential's harmonic phonons
| Pair | Contacts in the primitive cell | Mean length (Å) | Static variance (Å²) | Thermal σ² at 20 K (Å²) | At 300 K | Range of lengths (Å) | Range of σ² at 300 K |
| --- | --- | --- | --- | --- | --- | --- | --- |
| Cs–F | 24 | 2.974 | 0.0086 | 0.0074 | 0.0285 | 2.850 to 3.126 | 0.0173 to 0.0456 |
| Cs–S | 72 | 3.659 | 0.0376 | 0.0060 | 0.0353 | 3.393 to 4.131 | 0.0170 to 0.0946 |
| Re–S | 12 | 2.202 | 0.0000 | 0.0014 | 0.0019 | 2.194 to 2.206 | 0.0018 to 0.0019 |
| Re–Re | 2 | 2.348 | 0.0000 | 0.0007 | 0.0014 | 2.348 to 2.348 | 0.0014 to 0.0014 |

The atoms' vibrations in S8, where β is the reduced partition function ratio for a nominal isotope one unit heavier than the element's mean mass
| Element | Kinetic energy at 300 K (meV) | Mean force constant (N/m) | 1000 ln β per mass unit at 300 K | At 600 K |
| --- | --- | --- | --- | --- |
| F | 40.76 | 30 | 3.83 | 0.97 |
| S | 43.77 | 134 | 5.84 | 1.52 |
| Cs | 39.13 | 37 | 0.10 | 0.03 |
| Re | 42.08 | 511 | 0.68 | 0.18 |

Limits and warnings
The motion is harmonic, so the peaks are symmetric. These values have no error bar of their own. In a shaken cell the potential's harmonic forces are 0.98 times r²SCAN+rVV10's, and σ² goes as the inverse square root of that ratio when cold and as its inverse when hot.
For F in S8 46% of the rms force isn't harmonic at 300 K, so that element's motion is rough from there.
No separate long-range electric term is added to the phonons, so the splitting of longitudinal from transverse optical modes is missing at Γ and rough near it.

Wall time and hardware
The phonons, the pair distributions and the neutron spectra together, in the learned potential, for S8 (32 atoms in the cell): 36 s on one H100 and 20 CPU cores, both shared with up to five other calculations.
